# Thermal expansion and heat capacity: LaYb2Ge3F19, polymorph S16

The nominal charges in LaYb2Ge3F19 are La +3, Yb +2, Ge +4 and F -1.

Thermal expansion and heat capacity of polymorph S16, from harmonic phonons in the learned potential
| At 300 K | Value | Error bar | The bar covers |
| --- | --- | --- | --- |
| Volume expansion, first order (10⁻⁶/K) | 88.8 | not calculated | nothing |
| Grüneisen parameter, αBV/Cv | 0.96 | not calculated | nothing |
| Cp (J/(K mol of atoms)) | 21.14 | not calculated | nothing |
| Vibrational entropy (J/(K mol of atoms)) | 24.60 | not calculated | nothing |
| Static bulk modulus (GPa) | 26.4 | not calculated | nothing |
| Cp (J/(g K)) | 0.497 | not calculated | nothing |
| Debye temperature of the hot limit, from the mean square frequency (K) | 637 | not calculated | nothing |

Linear expansion of S16 at 300 K, to first order (10⁻⁶/K)
| Run | Along a | Along b | Along c | Least principal value | Middle | Greatest |
| --- | --- | --- | --- | --- | --- | --- |
| Main | −16.8 | 50.9 | 51.0 | −20.4 | 50.9 | 58.2 |

Against temperature
| T (K) | Volume expansion, first order (10⁻⁶/K) | Volume expansion, quasi-harmonic over volume (10⁻⁶/K) | Cp, first order (J/(g K)) | Bulk modulus, quasi-harmonic over volume (GPa) |
| --- | --- | --- | --- | --- |
| 100 | 68.4 | none | 0.242 | none |
| 200 | 83.3 | none | 0.413 | none |
| 300 | 88.8 | none | 0.497 | none |
| 400 | 91.2 | none | 0.540 | none |

Limits and warnings
No bar covers anharmonicity beyond the quasi-harmonic level or the functional's error.
A repeat of S16 in a supercell of 1300 atoms had atoms that moved by 0.22 Å under one sign of the yy strain and 0.06 Å under the other, and so fell into another minimum, so it gives no value, and the results are sensitive to those settings.
For S16 the route over volume gave too little to compare with, so the expansion's bar lacks the two theories' difference, which may be its largest part.
The potential has no spins, so magnetic order, its heat capacity and its coupling to the lattice are left out.
In S16 52% of the rms force at 600 K isn't harmonic, so its values at that temperature and above are rough.
For La in S16 43% of the rms force isn't harmonic at 300 K, so that element's motion is rough from there.
No separate long-range electric term is added to the phonons, so the splitting of longitudinal from transverse optical modes is missing at Γ and rough near it.
Values above room temperature assume that the phase survives.

Wall time and hardware
The relaxation and the phonons at rest, under strain and at each volume, with their tests, in the learned potential, for S16 (50 atoms in the cell): 206 s on one H100 and 20 CPU cores, both shared with up to five other calculations.


